# A search for the first reaction for S2: RbXeF3

Its self-consistent runs, the preliminary ones and those for corrections included. Energies and band edges depend on the cutoff and k-points, and different programs and functionals share no zero
| Program | Functional | Cutoff (eV) | Cell | Å³/atom | k-points | Energy (eV) | Pressure (GPa) | Largest force (eV/Å) |
| --- | --- | --- | --- | --- | --- | --- | --- | --- |
| VASP | r2scan+rvv10 (spin) | 500 | Xe4 | 72.610 | 8 | −93.58586 |  | 0.0000 |
| VASP | r2scan+rvv10 | 600 | Xe4 | 57.810 | 4 | −93.69033 | −0.002 | 0.0000 |
| VASP | r2scan+rvv10 | 600 | Xe4 | 57.743 | 8 | −93.69119 | −0.000 | 0.0000 |
| VASP | r2scan+rvv10 | 600 | Xe4 | 57.743 | 16 | −93.69341 | −0.006 | 0.0000 |
| VASP | r2scan+rvv10 (spin) | 500 | Rb1F1 | 22.331 | 10 | −24.49801 |  | 0.0000 |
| VASP | r2scan+rvv10 | 600 | Rb1F1 | 21.888 | 8 | −24.49713 | 0.018 | 0.0000 |
| VASP | r2scan+rvv10 | 600 | Rb1F1 | 21.888 | 22 | −24.49712 | 0.020 | 0.0000 |
| VASP | r2scan+rvv10 (spin) | 500 | Xe1Rb2F8 | 18.051 | 11 | −95.85408 |  | 0.2915 |
| VASP | r2scan+rvv10 | 600 | Xe1Rb2F8 | 15.986 | 6 | −95.96171 | −0.017 | 0.0373 |
| VASP | r2scan+rvv10 | 600 | Xe1Rb2F8 | 15.984 | 6 | −95.96247 | −0.006 | 0.0319 |
| VASP | r2scan+rvv10 | 600 | Xe1Rb2F8 | 15.984 | 26 | −95.96279 | −0.022 | 0.0328 |
| VASP | r2scan+rvv10 (spin) | 500 | Ca10F5 | 28.522 | 6 | −161.09037 |  | 0.1513 |
| VASP | r2scan+rvv10 (spin) | 600 | Ca10F5 | 28.149 | 13 | −161.16104 | 0.002 | 0.0231 |
| VASP | r2scan+rvv10 | 500 | Ca10F5 | 28.149 | 21 | −160.84776 |  | 0.0906 |
| VASP | r2scan+rvv10 (spin) | 500 | Ca10F5 | 28.149 | 21 | −161.13129 |  | 0.0382 |
| VASP | r2scan+rvv10 (spin) | 600 | Ca10F5 | 28.149 | 36 | −161.15329 | −0.020 | 0.0395 |
| VASP | r2scan+rvv10 (spin) | 500 | Ca2F6 | 11.819 | 18 | −65.28829 |  | 0.0969 |
| VASP | r2scan+rvv10 (spin) | 600 | Ca2F6 | 11.754 | 32 | −65.27925 | −0.020 | 0.0066 |
| VASP | r2scan+rvv10 | 500 | Ca2F6 | 11.754 | 48 | −65.31796 |  | 0.0133 |
| VASP | r2scan+rvv10 (spin) | 500 | Ca2F6 | 11.754 | 48 | −65.28390 |  | 0.0110 |
| VASP | r2scan+rvv10 (spin) | 500 | Ca2F6 | 11.754 | 48 | −65.28541 |  | 0.0081 |
| VASP | r2scan+rvv10 (spin) | 500 | Ca2F6 | 11.754 | 48 | −65.31796 |  | 0.0141 |
| VASP | r2scan+rvv10 (spin) | 500 | Ca4F12 | 11.754 | 42 | −130.63603 |  | 0.0121 |
| VASP | r2scan+rvv10 (spin) | 500 | Ca2F6 | 11.754 | 53 | −65.28646 |  | 0.0108 |
| VASP | r2scan+rvv10 (spin) | 500 | Ca4F12 | 11.754 | 28 | −130.64431 |  | 0.0169 |
| VASP | r2scan+rvv10 | 600 | Ca2F6 | 11.754 | 138 | −65.28955 | −0.586 | 0.0094 |
| VASP | r2scan+rvv10 (spin) | 500 | Ca1F2 | 13.533 | 10 | −30.16720 |  | 0.0000 |
| VASP | r2scan+rvv10 | 600 | Ca1F2 | 13.219 | 8 | −30.17696 | 0.033 | 0.0000 |
| VASP | r2scan+rvv10 | 600 | Ca1F2 | 13.219 | 29 | −30.17706 | 0.017 | 0.0000 |
| VASP | r2scan+rvv10 (spin) | 500 | Ca4F8 | 12.305 | 12 | −120.42224 |  | 0.0464 |
| VASP | r2scan+rvv10 | 600 | Ca4F8 | 12.062 | 10 | −120.42164 | −0.067 | 0.0078 |
| VASP | r2scan+rvv10 | 600 | Ca4F8 | 12.062 | 36 | −120.42181 | −0.010 | 0.0057 |
| VASP | r2scan+rvv10 (spin) | 500 | Ca2F4 | 15.940 | 12 | −59.77253 |  | 0.0643 |
| VASP | r2scan+rvv10 | 600 | Ca2F4 | 15.615 | 9 | −59.76114 | 0.025 | 0.0021 |
| VASP | r2scan+rvv10 | 600 | Ca2F4 | 15.615 | 33 | −59.76117 | −0.000 | 0.0021 |
| VASP | r2scan+rvv10 (spin) | 500 | Rb1Ca1F3 | 17.588 | 8 | −54.77067 |  | 0.0000 |
| VASP | r2scan+rvv10 | 600 | Rb1Ca1F3 | 17.333 | 6 | −54.78184 | −0.011 | 0.0000 |
| VASP | r2scan+rvv10 | 600 | Rb1Ca1F3 | 17.333 | 19 | −54.78236 | −0.062 | 0.0000 |
| VASP | r2scan+rvv10 (spin) | 500 | Rb2Ca1F4 | 19.607 | 9 | −79.26047 |  | 0.0131 |
| VASP | r2scan+rvv10 | 600 | Rb2Ca1F4 | 19.211 | 8 | −79.22840 | 0.015 | 0.0047 |
| VASP | r2scan+rvv10 | 600 | Rb2Ca1F4 | 19.211 | 20 | −79.22853 | 0.002 | 0.0046 |
| VASP | r2scan+rvv10 (spin) | 500 | Rb1Xe1F5 | 18.572 | 14 | −63.45325 |  | 0.0982 |
| VASP | r2scan+rvv10 | 600 | Rb1Xe1F5 | 17.677 | 9 | −63.46796 | 0.047 | 0.0157 |
| VASP | r2scan+rvv10 | 600 | Rb1Xe1F5 | 17.677 | 53 | −63.46774 | 0.054 | 0.0158 |
